# Optical properties: TlPd2Cl5, polymorph S7

The nominal charges in TlPd2Cl5 are Tl +1, Pd +2 and Cl -1.

Optical properties of TlPd2Cl5 in polymorph S7
Structure: S7 (P21), 32 atoms
Method: independent electrons in r²SCAN+rVV10, shifted by 1.06 eV to HSE06's gap
Left out: excitons, local fields (not in the ±; a field response has them), transitions that need a phonon, spin–orbit coupling in the spectrum, bands over 24 eV up


VASP, static dielectric tensor before the shift
     E(ev)        X           Y           Z          XY          YZ          ZX
    0.000000    5.263115    6.480221    5.945031    0.000000    0.000000   -0.203307

VASP, HSE06's levels at the band edges (eV)
 k-point     1 :       0.0000    0.0000    0.0000
  band No.  band energies     occupation
    171       1.0840      2.00000
    172       1.1332      2.00000
    173       3.4364      0.00000
    174       3.4443      0.00000
 k-point     7 :       0.2000    0.3333    0.0000
  band No.  band energies     occupation
    171       0.8412      2.00000
    172       0.9068      2.00000
    173       3.4058      0.00000
    174       3.4426      0.00000

Direct transitions in r²SCAN+rVV10, with oscillator strengths f along x, y, z
lowest: 1.255 eV at Γ, (Pd d 61%, Cl p 27% and Tl s 11%) → (Pd d 71% and Cl p 26%), f = 0.0000, 0.0000, 0.0000
lowest with f ≥ 0.05: 1.390 eV at Γ, (Pd d 54%, Cl p 28% and Tl s 17%) → (Pd d 71% and Cl p 26%), f = 0.0000, 0.0611, 0.0000

First and highest prominent peaks of the mean ε₂ below 12 eV
3.62 eV: 3.62, Pd d → Pd d 49% and Pd d → Cl p 21%
6.04 eV: 4.34, Cl p → Pd d 28% and Pd d → Pd d 16%
7.16 eV: 5.36, Pd d → Tl p 37% and Cl p → Tl p 14%

Colour of daylight after 10 µm (CIELAB)
after the shift: L* 90, a* 8, b* 145
with no shift: L* 0, a* 0, b* 0

Values (± is the change between k-meshes, and at least the last digit)
Gap in r²SCAN+rVV10 (eV): 1.22
Gap in HSE06 (eV): 2.27 ± 0.01
Least direct gap after the shift (eV): 2.31 ± 0.01
Gap in HSE06 with r²SCAN's spin–orbit change (eV): 2.25 ± 0.01
Mean electronic permittivity after the shift: 4.95 ± 0.03
Most that the missing bands could add to it, by the sum rule: 0.44
Mean permittivity with no shift: 5.90
Mean index at 589 nm: 2.462 ± 0.007
Birefringence at 589 nm without local fields: 0.302 ± 0.015
Energy at which absorption first reaches 1 per µm (eV): 2.40 ± 0.01
Absorption 0.5 eV above the least direct gap (1/µm): 15.2 ± 1.9
Exciton's radius in the hydrogen model (Å): 1.9 (under the model's least radius, 8; binding: no value)
Ideal solar efficiency of a 500 nm film (%): 13.8 ± 0.1
Solar limit of a perfect absorber with the same gap (%): 17.1 ± 0.1



Wall time and hardware
Rough PBE steps, only to start the orbitals (for the spectrum), in VASP at 600 eV, 32 atoms of S7 (P21), 7 k-points, 202 bands: 296 s on 16 CPU cores (AMD EPYC)
r²SCAN+rVV10, self-consistent (for the spectrum), in VASP at 600 eV, 32 atoms of S7 (P21), 7 k-points, 202 bands: 333 s on 16 CPU cores (AMD EPYC)
r²SCAN+rVV10, dielectric function at the held density (for the spectrum), in VASP at 600 eV, 32 atoms of S7 (P21), 7 k-points, 400 bands: 551 s on 16 CPU cores (AMD EPYC)
r²SCAN+rVV10, dielectric function at the held density (for the spectrum), in VASP at 600 eV, 32 atoms of S7 (P21), 28 k-points, 400 bands: 1943 s on 16 CPU cores (AMD EPYC)
r²SCAN+rVV10, dipoles at single k-points at the held density (for the spectrum), in VASP at 600 eV, 32 atoms of S7 (P21), 2 k-points, 224 bands: 174 s on 16 CPU cores (AMD EPYC)
Rough PBE steps, only to start the orbitals (for HSE06's gap), in VASP at 500 eV, 32 atoms of S7 (P21), 6 k-points, 201 bands: 156 s on 16 CPU cores (AMD EPYC)
r²SCAN, self-consistent (for HSE06's gap), in VASP at 500 eV, 32 atoms of S7 (P21), 6 k-points, 201 bands: 203 s on 16 CPU cores (AMD EPYC)
r²SCAN, continued with the band edges' points (for HSE06's gap), in VASP at 500 eV, 32 atoms of S7 (P21), 7 k-points, 201 bands: 214 s on 16 CPU cores (AMD EPYC)
HSE06, self-consistent from converged r²SCAN orbitals (for HSE06's gap), in VASP at 500 eV, 32 atoms of S7 (P21), 7 k-points, 184 bands: 4283 s on 16 CPU cores (AMD EPYC)
Rough PBE steps, only to start the orbitals (for the error bar of HSE06's gap), in VASP at 500 eV, 32 atoms of S7 (P21), 4 k-points, 204 bands: 87 s on 16 CPU cores (AMD EPYC)
r²SCAN, self-consistent (for the error bar of HSE06's gap), in VASP at 500 eV, 32 atoms of S7 (P21), 4 k-points, 204 bands: 114 s on 16 CPU cores (AMD EPYC)
r²SCAN, continued with the band edges' points (for the error bar of HSE06's gap), in VASP at 500 eV, 32 atoms of S7 (P21), 5 k-points, 204 bands: 127 s on 16 CPU cores (AMD EPYC)
HSE06, self-consistent from converged r²SCAN orbitals (for the error bar of HSE06's gap), in VASP at 500 eV, 32 atoms of S7 (P21), 5 k-points, 192 bands: 1824 s on 16 CPU cores (AMD EPYC)
Rough PBE steps, only to start the orbitals (for the spin–orbit change), in VASP at 500 eV, 32 atoms of S7 (P21), 4 k-points, 204 bands: 109 s on 16 CPU cores (Intel(R) Xeon(R) Processor @ 2.80GHz)
r²SCAN, self-consistent (for the spin–orbit change), in VASP at 500 eV, 32 atoms of S7 (P21), 4 k-points, 204 bands: 152 s on 16 CPU cores (Intel(R) Xeon(R) Processor @ 2.80GHz)
r²SCAN, continued with the band edges' points (for the spin–orbit change), in VASP at 500 eV, 32 atoms of S7 (P21), 5 k-points, 204 bands: 176 s on 16 CPU cores (Intel(R) Xeon(R) Processor @ 2.80GHz)
Rough PBE steps, only to start the orbitals of spinors (for the spin–orbit change), in VASP at 500 eV, 32 atoms of S7 (P21), 4 k-points, 404 bands: 484 s on 16 CPU cores (Intel(R) Xeon(R) Processor @ 2.80GHz)
r²SCAN with spin–orbit coupling, self-consistent (for the spin–orbit change), in VASP at 500 eV, 32 atoms of S7 (P21), 4 k-points, 404 bands: 840 s on 16 CPU cores (Intel(R) Xeon(R) Processor @ 2.80GHz)
r²SCAN with spin–orbit coupling, continued with the band edges' points (for the spin–orbit change), in VASP at 500 eV, 32 atoms of S7 (P21), 5 k-points, 404 bands: 929 s on 16 CPU cores (Intel(R) Xeon(R) Processor @ 2.80GHz)

Further known sources of error: the limited number of empty bands.
